# Searches of neighbouring compositions: Mg5Zn4O2F14

DFT here is VASP in r²SCAN+rVV10. “The potential” is a learned interatomic potential.

Mg5Zn2F14, as DFT relaxed it:
P-1; a 7.213, b 7.666, c 8.947, α 103.5, β 106.8, γ 92.8
Mg 2i 0.929 0.359 0.071
Mg 2i 0.855 0.218 0.642
Mg 1g 0.000 0.500 0.500
Mg 2i 0.356 0.216 0.643
Mg 1h 0.500 0.500 0.500
Mg 2i 0.428 0.360 0.071
Zn 2i 0.715 0.928 0.785
Zn 2i 0.215 0.929 0.785
F 2i 0.806 0.106 0.002
F 2i 0.669 0.444 0.029
F 2i 0.918 0.332 0.284
F 2i 0.188 0.275 0.112
F 2i 0.943 0.388 0.859
F 2i 0.955 0.020 0.739
F 2i 0.474 0.838 0.833
F 2i 0.234 0.961 0.570
F 2i 0.095 0.300 0.598
F 2i 0.345 0.190 0.855
F 2i 0.616 0.134 0.685
F 2i 0.372 0.248 0.433
F 2i 0.241 0.587 0.459
F 2i 0.484 0.470 0.712
Mg has 6 F at 1.96–1.99 Å; Zn has 6 F at 1.99–2.05 Å.

The relaxation of Mg5Zn2F14 on the coarser k-mesh, printed by the script:
step   energy/eV  volume/Å³  force/(eV/Å)  pressure/GPa  cycles
   1  -300.80267    457.341        0.1023         0.005       7
   2  -300.80838     456.95        0.0093         0.042      13

VASP's OSZICAR for Mg5Zn2F14, on the final 4×3×3 k-mesh:
       N       E                     dE             d eps       ncg     rms          rms(c)
DAV:   1    -0.300809821277E+03   -0.30081E+03   -0.62103E+00  9440   0.190E+01    0.178E+00
DAV:   2    -0.300811998193E+03   -0.21769E-02   -0.45691E-01 12512   0.134E+01    0.807E-01
DAV:   3    -0.300810443786E+03    0.15544E-02   -0.47651E-02 12732   0.187E+00    0.283E-01
DAV:   4    -0.300809431961E+03    0.10118E-02   -0.29328E-03 12504   0.552E-01    0.109E-01
DAV:   5    -0.300809122113E+03    0.30985E-03   -0.72518E-04 12888   0.395E-01    0.228E-02
DAV:   6    -0.300809129845E+03   -0.77320E-05   -0.11164E-04  9952   0.263E-01
   1 F= -.30080913E+03 E0= -.30080913E+03  d E =-.191100E-22

Mg2Zn3OF8, as DFT relaxed it:
Pmn21; a 3.106, b 21.454, c 4.656, α 90.0, β 90.0, γ 90.0
Mg 2a 0.500 0.158 0.986
Mg 2a 0.000 0.053 0.485
Zn 2a 0.000 0.265 0.483
Zn 2a 0.000 0.471 0.555
Zn 2a 0.500 0.376 0.989
O 2a 0.500 0.458 0.791
F 2a 0.000 0.337 0.767
F 2a 0.500 0.093 0.285
F 2a 0.500 0.303 0.263
F 2a 0.000 0.407 0.247
F 2a 0.000 0.197 0.187
F 2a 0.500 0.012 0.684
F 2a 0.000 0.118 0.784
F 2a 0.500 0.225 0.698
Mg has 6 F at 1.97–2.01 Å; Zn has 4 or 6 O/F at 1.92–2.08 Å.

The relaxation of Mg2Zn3OF8 on the coarser k-mesh, printed by the script:
step   energy/eV  volume/Å³  force/(eV/Å)  pressure/GPa  cycles
   1  -207.84763    310.558        0.1357         0.103      13
   2  -207.85193    310.238        0.0222        -0.085      14

VASP's OSZICAR for Mg2Zn3OF8, on the final 7×5×1 k-mesh:
       N       E                     dE             d eps       ncg     rms          rms(c)
DAV:   1    -0.207870345852E+03   -0.20787E+03   -0.36950E+00  5136   0.268E+01    0.121E+00
DAV:   2    -0.207870470778E+03   -0.12493E-03   -0.25503E-01  6344   0.818E+00    0.757E-01
DAV:   3    -0.207864773300E+03    0.56975E-02   -0.59954E-02  6320   0.311E+00    0.432E-01
DAV:   4    -0.207863902085E+03    0.87122E-03   -0.10086E-02  4608   0.211E+00    0.246E-01
DAV:   5    -0.207862953546E+03    0.94854E-03   -0.46506E-03  4840   0.170E+00    0.882E-02
DAV:   6    -0.207862742338E+03    0.21121E-03   -0.11492E-03  5576   0.108E+00    0.347E-02
DAV:   7    -0.207862650689E+03    0.91649E-04   -0.21462E-04  5816   0.599E-01    0.156E-02
DAV:   8    -0.207862554840E+03    0.95849E-04   -0.88817E-05  4200   0.557E-01    0.120E-02
DAV:   9    -0.207862557837E+03   -0.29966E-05   -0.15976E-04  5056   0.137E-01    0.114E-02
DAV:  10    -0.207862574606E+03   -0.16769E-04   -0.49895E-05  3272   0.203E-01    0.424E-03
DAV:  11    -0.207862587938E+03   -0.13332E-04   -0.16229E-06  2400   0.150E-01    0.190E-03
DAV:  12    -0.207862597312E+03   -0.93738E-05   -0.20181E-06  2608   0.666E-02    0.186E-03
DAV:  13    -0.207862594864E+03    0.24479E-05   -0.86777E-06  2232   0.425E-02
   1 F= -.20786259E+03 E0= -.20786259E+03  d E =-.269648E-24

Zn2OF2, as DFT relaxed it:
P1; a 3.201, b 4.705, c 22.517, α 90.0, β 90.0, γ 90.0
Zn 0.533 0.781 0.319
Zn 0.036 0.366 0.028
Zn 0.534 0.795 0.115
Zn 0.033 0.288 0.217
Zn 0.536 0.866 0.638
Zn 0.035 0.211 0.406
Zn 0.535 0.711 0.464
Zn 0.035 0.288 0.551
Zn 0.536 0.866 0.971
Zn 0.036 0.367 0.695
Zn 0.535 0.797 0.782
Zn 0.035 0.296 0.884
O 0.535 0.593 0.038
O 0.036 0.094 0.629
O 0.535 0.983 0.397
O 0.035 0.483 0.473
O 0.536 0.594 0.704
O 0.035 0.093 0.962
F 0.033 0.008 0.285
F 0.533 0.064 0.185
F 0.034 0.049 0.087
F 0.034 0.569 0.149
F 0.533 0.512 0.250
F 0.033 0.528 0.347
F 0.535 0.032 0.522
F 0.535 0.545 0.579
F 0.535 0.067 0.852
F 0.035 0.049 0.754
F 0.035 0.567 0.814
F 0.535 0.549 0.912
Zn has 4 or 6 O/F at 1.94–2.10 Å.

The relaxation of Zn2OF2 on the coarser k-mesh, printed by the script:
step   energy/eV  volume/Å³  force/(eV/Å)  pressure/GPa  cycles
   1  -236.67079    339.453        0.1284          0.08      12
   2  -236.68131    339.101        0.0203         0.111      13

VASP's OSZICAR for Zn2OF2, on the final 7×5×1 k-mesh:
       N       E                     dE             d eps       ncg     rms          rms(c)
DAV:   1    -0.236791008277E+03   -0.23679E+03   -0.54765E+00  9968   0.363E+01    0.216E+00
DAV:   2    -0.236711366081E+03    0.79642E-01   -0.71991E-01  8320   0.316E+01    0.994E-01
DAV:   3    -0.236704163170E+03    0.72029E-02   -0.13179E-01  9568   0.918E+00    0.448E-01
DAV:   4    -0.236705092638E+03   -0.92947E-03   -0.31697E-02  9040   0.318E+00    0.176E-01
DAV:   5    -0.236704773647E+03    0.31899E-03   -0.87941E-03  7728   0.269E+00    0.774E-02
DAV:   6    -0.236704622244E+03    0.15140E-03   -0.20195E-03  8352   0.137E+00    0.266E-02
DAV:   7    -0.236704680665E+03   -0.58421E-04   -0.39612E-04 10344   0.453E-01    0.132E-02
DAV:   8    -0.236704684180E+03   -0.35157E-05   -0.18041E-04  7344   0.218E-01    0.859E-03
DAV:   9    -0.236704682533E+03    0.16471E-05   -0.11853E-04  6216   0.199E-01    0.781E-03
DAV:  10    -0.236704673895E+03    0.86382E-05   -0.78992E-06  3912   0.105E-01
   1 F= -.23670467E+03 E0= -.23670467E+03  d E =-.225761E-14

MgZn2OF4, as DFT relaxed it:
Pmn21; a 3.134, b 12.134, c 4.670, α 90.0, β 90.0, γ 90.0
Mg 2a 0.500 0.092 0.773
Zn 2a 0.000 0.551 0.199
Zn 2a 0.500 0.718 0.766
O 2a 0.500 0.574 0.967
F 2a 0.000 0.158 0.980
F 2a 0.000 0.025 0.566
F 2a 0.500 0.338 0.011
F 2a 0.500 0.212 0.486
Mg has 6 F at 1.97–2.01 Å; Zn has 4 or 6 O/F at 1.93–2.08 Å.

The relaxation of MgZn2OF4 on the coarser k-mesh, printed by the script:
step   energy/eV  volume/Å³  force/(eV/Å)  pressure/GPa  cycles
   1  -121.37677    177.929        0.1157         -0.08      11
   2  -121.38078    177.487        0.0173         0.007      14
   3  -121.38124    177.574        0.0194         0.035      14

VASP's OSZICAR for MgZn2OF4, on the final 7×5×2 k-mesh:
       N       E                     dE             d eps       ncg     rms          rms(c)
DAV:   1    -0.121420539764E+03   -0.12142E+03   -0.23543E+00  6424   0.188E+01    0.140E+00
DAV:   2    -0.121388426461E+03    0.32113E-01   -0.19766E-01  7064   0.880E+00    0.671E-01
DAV:   3    -0.121384675919E+03    0.37505E-02   -0.43098E-02  6136   0.541E+00    0.318E-01
DAV:   4    -0.121383833060E+03    0.84286E-03   -0.71970E-03  7248   0.324E+00    0.155E-01
DAV:   5    -0.121382942915E+03    0.89015E-03   -0.14664E-03  7472   0.101E+00    0.235E-02
DAV:   6    -0.121382932714E+03    0.10201E-04   -0.67723E-04  7880   0.551E-01    0.197E-02
DAV:   7    -0.121382931337E+03    0.13773E-05   -0.90372E-05  6784   0.279E-01    0.871E-03
DAV:   8    -0.121382900647E+03    0.30690E-04   -0.16490E-05  4464   0.413E-01    0.638E-03
DAV:   9    -0.121382901655E+03   -0.10086E-05   -0.10067E-04  7088   0.147E-01    0.487E-03
DAV:  10    -0.121382906291E+03   -0.46353E-05   -0.24030E-05  4320   0.612E-02
   1 F= -.12138291E+03 E0= -.12138291E+03  d E =-.352435E-15

The lowest states of the two searches for Zn2OF2, in the potential:
group  atoms  Å³/atom  meV/atom
Pm        30    11.31       0.0
Pmn21     10    11.31       1.1
Pmn21     10    11.31       1.1
Pm        30    11.30       7.0
Pm        30    11.29       7.7
I-42d     10    10.76      20.0
I-42d     10    10.76      20.0
Cmce      20    11.62      21.5
P21/c     20    11.88      23.0
Pca21     20    11.28      23.4
P1        30    11.27      25.7
Cc        20    11.70      28.7

The lowest of them:
P1; a 3.199, b 4.705, c 22.551, α 90.0, β 90.0, γ 90.0
Zn 0.464 0.782 0.681
Zn 0.965 0.363 0.971
Zn 0.465 0.795 0.884
Zn 0.964 0.289 0.783
Zn 0.466 0.863 0.363
Zn 0.964 0.214 0.594
Zn 0.465 0.715 0.536
Zn 0.966 0.289 0.449
Zn 0.466 0.863 0.029
Zn 0.967 0.364 0.304
Zn 0.467 0.796 0.218
Zn 0.966 0.295 0.116
O 0.465 0.591 0.962
O 0.966 0.092 0.371
O 0.464 0.986 0.603
O 0.965 0.486 0.528
O 0.467 0.593 0.296
O 0.966 0.091 0.038
F 0.964 0.003 0.715
F 0.464 0.071 0.817
F 0.965 0.046 0.913
F 0.965 0.574 0.850
F 0.464 0.506 0.749
F 0.964 0.531 0.652
F 0.466 0.034 0.477
F 0.466 0.544 0.421
F 0.466 0.071 0.149
F 0.967 0.047 0.246
F 0.966 0.571 0.185
F 0.466 0.546 0.087
Zn has 4 or 6 O/F at 1.94–2.10 Å.

The lowest states of the two searches for MgZn4O2F6, in the potential:
group  atoms  Å³/atom  meV/atom
Cm        13    11.63       0.0
P21       26    11.46       3.9
Cm        26    11.63       6.8
Pm        26    11.62       6.9
Cm        26    11.63       7.0
Cm        26    11.64       7.5
P-1       26    11.43      19.7
P1        26    11.36      20.2
P1        26    11.29      22.8
P1        26    11.38      29.3
C2/c      26    11.80      29.9
P1        26    11.18      30.1

The lowest of them:
Cm; a 20.253, b 3.155, c 4.733, α 90.0, β 90.6, γ 90.0
Mg 2a 0.123 0.500 0.471
Zn 2a 0.330 0.500 0.551
Zn 2a 0.491 0.500 0.493
Zn 2a 0.233 0.000 0.981
Zn 2a 0.395 0.000 0.053
O 2a 0.405 0.500 0.287
O 2a 0.320 0.000 0.783
F 2a 0.158 0.000 0.253
F 2a 0.461 0.000 0.749
F 2a 0.195 0.500 0.754
F 2a 0.082 0.000 0.669
F 2a 0.034 0.500 0.287
F 2a 0.266 0.500 0.234
Mg has 6 F at 1.98–2.02 Å; Zn has 4 or 6 O/F at 1.93–2.08 Å.

The lowest states of the two searches for MgZn2OF4, in the potential:
group  atoms  Å³/atom  meV/atom
Pmn21     16    11.12       0.0
Cm        32    11.13       5.8
Cm        32    11.13       5.9
Pm        32    11.13       6.4
P1        32    11.13      11.7
P1        32    11.13      11.9
Cm        24    11.10      16.4
Cm        24    11.10      17.1
Cm        24    11.08      18.5
Cm        24    11.08      19.2
Cm        24    11.07      19.7
Cm        24    11.11      24.5

The lowest of them:
Pmn21; a 3.137, b 12.138, c 4.672, α 90.0, β 90.0, γ 90.0
Mg 2a 0.500 0.092 0.228
Zn 2a 0.000 0.552 0.799
Zn 2a 0.500 0.718 0.234
O 2a 0.500 0.573 0.032
F 2a 0.000 0.158 0.023
F 2a 0.000 0.025 0.435
F 2a 0.500 0.338 0.986
F 2a 0.500 0.213 0.516
Mg has 6 F at 1.97–2.02 Å; Zn has 4 or 6 O/F at 1.93–2.08 Å.

The lowest states of the two searches for Mg3Zn4O2F10, in the potential:
group  atoms  Å³/atom  meV/atom
P1        38    11.43       0.0
P1        38    11.43       3.9
P1        38    11.45       3.9
P1        38    11.44       3.9
P1        38    11.29       4.0
P1        19    10.91       4.3
P1        38    11.46       4.3
P1        19    10.91       5.3
P1        19    11.36       7.9
P1        19    11.36       8.8
P1        38    10.91       9.0
P1        38    10.92       9.2

The lowest of them:
P1; a 5.704, b 7.517, c 10.388, α 80.0, β 86.5, γ 82.2
Mg 0.710 0.997 0.814
Mg 0.923 0.298 0.528
Mg 0.162 0.311 0.779
Mg 0.441 0.308 0.018
Mg 0.994 0.995 0.055
Mg 0.675 0.318 0.269
Zn 0.610 0.631 0.741
Zn 0.892 0.629 0.987
Zn 0.458 0.015 0.564
Zn 0.996 0.869 0.563
Zn 0.137 0.603 0.235
Zn 0.212 0.036 0.314
Zn 0.388 0.582 0.482
Zn 0.597 0.748 0.230
O 0.714 0.865 0.657
O 0.884 0.757 0.141
O 0.446 0.537 0.306
O 0.151 0.080 0.491
F 0.176 0.415 0.588
F 0.300 0.725 0.632
F 0.176 0.189 0.964
F 0.924 0.509 0.824
F 0.010 0.876 0.895
F 0.684 0.112 0.975
F 0.413 0.124 0.737
F 0.428 0.434 0.833
F 0.590 0.762 0.903
F 0.906 0.188 0.718
F 0.684 0.499 0.577
F 0.692 0.429 0.080
F 0.657 0.200 0.458
F 0.292 0.895 0.160
F 0.520 0.864 0.389
F 0.917 0.118 0.216
F 0.941 0.415 0.339
F 0.075 0.755 0.405
F 0.425 0.201 0.209
F 0.196 0.496 0.063
Mg has 6 O/F at 1.94–2.06 Å; Zn has 4 to 6 O/F at 1.83–2.17 Å.

The lowest states of the two searches for Mg7Zn4O2F18, in the potential:
group  atoms  Å³/atom  meV/atom
P1        31    11.12       0.0
P1        62    11.12       4.4
P1        62    11.13       4.4
P1        62    11.13       4.4
P1        31    11.10       5.2
P1        31    11.13       7.8
P1        62    10.99      16.7
P1        62    10.96      20.3
P1        62    11.06      23.4
P1        62    10.98      24.0
P1        62    11.01      24.3
P1        62    11.01      26.9

The lowest of them:
P1; a 5.645, b 5.646, c 12.025, α 94.7, β 93.1, γ 114.9
Mg 0.009 0.053 0.792
Mg 0.875 0.405 0.227
Mg 0.514 0.544 0.784
Mg 0.926 0.949 0.411
Mg 0.423 0.444 0.411
Mg 0.467 0.997 0.600
Mg 0.970 0.497 0.599
Zn 0.071 0.125 0.059
Zn 0.392 0.881 0.213
Zn 0.564 0.095 0.976
Zn 0.058 0.590 0.976
O 0.266 0.934 0.067
O 0.919 0.214 0.933
F 0.877 0.714 0.861
F 0.383 0.218 0.860
F 0.764 0.037 0.152
F 0.050 0.771 0.292
F 0.796 0.127 0.524
F 0.136 0.865 0.674
F 0.563 0.770 0.334
F 0.792 0.616 0.482
F 0.290 0.118 0.485
F 0.056 0.282 0.342
F 0.639 0.365 0.672
F 0.302 0.631 0.525
F 0.740 0.467 0.083
F 0.403 0.713 0.901
F 0.649 0.879 0.714
F 0.145 0.373 0.713
F 0.542 0.262 0.292
F 0.205 0.479 0.152
Mg has 6 O/F at 1.92–2.05 Å; Zn has 4 to 6 O/F at 1.84–2.17 Å.

The lowest states of the two searches for Mg4Zn2OF10, in the potential:
group  atoms  Å³/atom  meV/atom
P1        34    10.96       0.0
P1        34    10.98       0.3
P1        34    10.97       1.2
P1        34    10.96       1.5
P1        34    11.01       2.5
P1        34    10.97       4.6
Cm        17    10.84       6.1
P1        34    10.85       7.9
Pm        34    10.88       8.0
Cm        17    10.81       8.3
Pm        34    10.90      15.6
Pm        34    10.95      16.0

The lowest of them:
P1; a 6.936, b 7.179, c 9.082, α 104.5, β 99.8, γ 116.0
Mg 0.872 0.238 0.198
Mg 0.341 0.620 0.247
Mg 0.871 0.736 0.189
Mg 0.696 0.706 0.546
Mg 0.516 0.191 0.910
Mg 0.047 0.784 0.846
Mg 0.700 0.214 0.550
Mg 0.340 0.128 0.263
Zn 0.229 0.840 0.508
Zn 0.510 0.680 0.909
Zn 0.298 0.303 0.618
Zn 0.057 0.277 0.849
O 0.378 0.126 0.489
O 0.365 0.353 0.844
F 0.465 0.455 0.341
F 0.990 0.241 0.592
F 0.660 0.181 0.319
F 0.019 0.067 0.243
F 0.095 0.346 0.082
F 0.182 0.615 0.894
F 0.908 0.774 0.419
F 0.733 0.230 0.780
F 0.747 0.415 0.117
F 0.917 0.943 0.753
F 0.277 0.899 0.734
F 0.291 0.063 0.030
F 0.189 0.793 0.211
F 0.477 0.628 0.664
F 0.832 0.717 0.964
F 0.824 0.542 0.630
F 0.643 0.008 0.989
F 0.575 0.717 0.152
F 0.553 0.862 0.466
F 0.123 0.530 0.374
Mg has 6 O/F at 1.90–2.12 Å; Zn has 4 or 6 O/F at 1.84–2.23 Å.

The lowest states of the two searches for Mg2Zn3OF8, in the potential:
group  atoms  Å³/atom  meV/atom
Pmn21     28    11.09       0.0
Pm        28    11.09       0.6
Pm        28    11.09       0.7
Pm        28    11.09       1.2
Pm        28    11.11       7.7
Pm        28    11.11       7.9
Imm2      14    10.99      24.3
C2        28    10.95      30.0
P1        28    11.00      30.3
P1        28    11.00      30.4
P1        28    11.00      30.5
Pm        28    11.00      30.7

The lowest of them:
Pmn21; a 3.109, b 21.420, c 4.664, α 90.0, β 90.0, γ 90.0
Mg 2a 0.500 0.158 0.014
Mg 2a 0.000 0.053 0.515
Zn 2a 0.000 0.265 0.517
Zn 2a 0.000 0.470 0.447
Zn 2a 0.500 0.376 0.010
O 2a 0.500 0.458 0.211
F 2a 0.000 0.337 0.227
F 2a 0.500 0.094 0.711
F 2a 0.500 0.305 0.728
F 2a 0.000 0.408 0.757
F 2a 0.000 0.198 0.818
F 2a 0.500 0.011 0.320
F 2a 0.000 0.117 0.212
F 2a 0.500 0.224 0.308
Mg has 6 F at 1.97–2.01 Å; Zn has 4 or 6 O/F at 1.92–2.07 Å.

The lowest states of the two searches for MgZn3OF6, in the potential:
group  atoms  Å³/atom  meV/atom
P21       22    11.02       0.0
P1        22    11.04       8.5
P1        22    11.04       8.7
P1        22    11.19      10.9
P1        22    11.20      11.3
P1        22    11.04      11.3
P1        22    11.33      13.2
P-1       22    11.75      17.3
P-1       22    11.38      18.7
P1        22    11.19      19.6
P1        22    11.31      20.5
P1        22    11.31      20.8

The lowest of them:
P21; a 7.471, b 4.753, c 7.666, α 90.0, β 117.1, γ 90.0
Mg 2a 0.015 0.396 0.675
Zn 2a 0.383 0.897 0.919
Zn 2a 0.792 0.939 0.867
Zn 2a 0.596 0.854 0.395
O 2a 0.448 0.650 0.142
F 2a 0.197 0.637 0.352
F 2a 0.407 0.174 0.372
F 2a 0.004 0.644 0.881
F 2a 0.131 0.151 0.540
F 2a 0.197 0.183 0.917
F 2a 0.264 0.612 0.720
Mg has 6 F at 1.93–2.01 Å; Zn has 4 to 6 O/F at 1.93–2.16 Å.

The lowest states of the two searches for Mg3ZnOF6, in the potential:
group  atoms  Å³/atom  meV/atom
P1        22    10.79       0.0
C2/m      22    11.29       0.9
Imm2      22    10.72       9.1
Cm        22    10.87       9.2
Cm        22    10.91      13.1
C2/m      22    10.68      13.9
P21       22    10.76      16.3
P21       22    10.81      26.7
P1        22    10.90      27.9
P1        22    10.94      28.3
P1        22    10.90      29.8
P1        22    10.89      31.6

The lowest of them:
P1; a 3.043, b 6.419, c 12.334, α 97.0, β 96.3, γ 91.7
Mg 0.506 0.556 0.996
Mg 0.003 0.058 0.998
Mg 0.901 0.487 0.725
Mg 0.127 0.626 0.266
Mg 0.630 0.126 0.263
Mg 0.366 0.985 0.734
Zn 0.698 0.719 0.540
Zn 0.267 0.199 0.529
O 0.233 0.917 0.569
O 0.370 0.479 0.605
F 0.718 0.188 0.423
F 0.872 0.183 0.725
F 0.867 0.793 0.745
F 0.134 0.322 0.259
F 0.128 0.931 0.271
F 0.674 0.643 0.374
F 0.580 0.608 0.161
F 0.453 0.042 0.894
F 0.010 0.753 0.994
F 0.002 0.362 0.003
F 0.552 0.075 0.103
F 0.437 0.502 0.833
Mg has 6 O/F at 1.94–2.17 Å; Zn has 4 O/F at 1.92–2.09 Å.

The lowest states of the two searches for Mg2Zn3O2F6, in the potential:
group  atoms  Å³/atom  meV/atom
Cm        13    11.51       0.0
P1        26    11.51       0.1
Cm        13    11.53       1.9
P1        26    11.52       8.7
P1        26    11.29      13.8
Cm        13    11.53      16.8
Cm        13    10.89      32.9
P-1       26    10.89      33.3
C2/m      26    10.89      34.1
C2        13    11.36      42.1
P1        13    11.28      43.2
Imm2      13    11.84      44.1

The lowest of them:
Cm; a 20.285, b 3.126, c 4.719, α 90.0, β 91.1, γ 90.0
Mg 2a 0.850 0.500 0.469
Mg 2a 0.959 0.000 0.980
Zn 2a 0.718 0.000 0.485
Zn 2a 0.621 0.500 0.040
Zn 2a 0.558 0.000 0.540
O 2a 0.632 0.000 0.278
O 2a 0.546 0.500 0.772
F 2a 0.923 0.500 0.756
F 2a 0.810 0.000 0.667
F 2a 0.761 0.500 0.281
F 2a 0.992 0.500 0.215
F 2a 0.886 0.000 0.251
F 2a 0.689 0.500 0.743
Mg has 6 O/F at 1.98–2.04 Å; Zn has 4 or 6 O/F at 1.92–2.07 Å.

The lowest states of the two searches for Zn4OF6, in the potential:
group    atoms  Å³/atom  meV/atom
P-1         22    11.27       0.0
P-1         22    11.27       0.0
Pbcn        44    10.71       0.6
Pbcn        44    10.71       0.6
P1          44    11.30       1.3
R3          11    12.31       3.9
R3          11    12.31       3.9
P21/c       44    10.75       7.2
P21/c       44    10.75       7.2
I41/a       44    10.72       7.4
I41/a       44    10.72       7.4
P212121     44    10.80       8.5

The lowest of them:
P-1; a 5.850, b 6.938, c 7.135, α 64.8, β 73.7, γ 74.7
Zn 2i 0.233 0.071 0.231
Zn 2i 0.746 0.360 0.416
Zn 2i 0.279 0.626 0.112
Zn 2i 0.170 0.121 0.730
O 2i 0.836 0.220 0.696
F 2i 0.758 0.049 0.451
F 2i 0.960 0.806 0.998
F 2i 0.104 0.361 0.261
F 2i 0.429 0.907 0.881
F 2i 0.383 0.534 0.854
F 2i 0.369 0.345 0.575
Zn has 5 or 6 O/F at 1.94–2.19 Å.

The lowest states of the two searches for Mg5Zn2F14, in the potential:
group  atoms  Å³/atom  meV/atom
P-1       42    10.89       0.0
Cm        42    10.89       0.0
P1        42    10.89       0.0
P1        42    10.89       0.0
P1        42    10.89       0.0
P1        42    10.89       0.0
P1        42    10.89       0.0
Cm        42    10.89       0.0
P-1       42    10.89       0.1
P1        42    10.89       0.1
Cm        42    10.89       0.1
P1        42    10.89       0.1

The lowest of them:
P-1; a 7.216, b 7.666, c 8.948, α 103.5, β 106.8, γ 92.8
Mg 2i 0.929 0.359 0.071
Mg 2i 0.856 0.217 0.642
Mg 1g 0.000 0.500 0.500
Mg 2i 0.356 0.216 0.643
Mg 1h 0.500 0.500 0.500
Mg 2i 0.428 0.360 0.071
Zn 2i 0.715 0.928 0.785
Zn 2i 0.214 0.929 0.785
F 2i 0.805 0.105 0.002
F 2i 0.669 0.444 0.028
F 2i 0.917 0.331 0.283
F 2i 0.188 0.275 0.113
F 2i 0.943 0.388 0.859
F 2i 0.955 0.020 0.739
F 2i 0.475 0.839 0.832
F 2i 0.233 0.961 0.571
F 2i 0.095 0.300 0.598
F 2i 0.344 0.189 0.854
F 2i 0.616 0.133 0.685
F 2i 0.373 0.248 0.433
F 2i 0.241 0.587 0.458
F 2i 0.484 0.470 0.712
Mg has 6 F at 1.97–1.99 Å; Zn has 6 F at 1.99–2.04 Å.
